# A search for the whole electrode reaction for F1-1: Na5Zn3CuSi3Se3Cl18

Its self-consistent runs, the preliminary ones and those for corrections included. Energies and band edges depend on the cutoff and k-points, and different programs and functionals share no zero
| Program | Functional | Cutoff (eV) | Cell | Å³/atom | k-points | Energy (eV) | Pressure (GPa) | Largest force (eV/Å) |
| --- | --- | --- | --- | --- | --- | --- | --- | --- |
| VASP | r2scan+rvv10 (spin) | 500 | Na1Cl1 | 21.943 | 10 | −13.30872 |  | 0.0000 |
| VASP | r2scan+rvv10 | 600 | Na1Cl1 | 21.407 | 8 | −13.31157 | 0.001 | 0.0000 |
| VASP | r2scan+rvv10 | 600 | Na1Cl1 | 21.407 | 22 | −13.31333 | 0.087 | 0.0000 |
| VASP | r2scan+rvv10 (spin) | 500 | Si4Cl16 | 35.023 | 6 | −155.75667 |  | 0.0757 |
| VASP | r2scan+rvv10 | 600 | Si4Cl16 | 27.499 | 4 | −156.29109 | −0.043 | 0.0112 |
| VASP | r2scan+rvv10 | 600 | Si4Cl16 | 27.277 | 5 | −156.29468 | 0.009 | 0.0015 |
| VASP | r2scan+rvv10 | 600 | Si4Cl16 | 27.277 | 15 | −156.29579 | 0.082 | 0.0023 |
| VASP | r2scan+rvv10 (spin) | 500 | Cu6Se4 | 17.336 | 8 | −121.78538 |  | 0.0428 |
| VASP | r2scan+rvv10 (spin) | 600 | Cu6Se4 | 17.065 | 12 | −121.77537 | 0.051 | 0.0055 |
| VASP | r2scan+rvv10 | 500 | Cu6Se4 | 17.065 | 26 | −121.79115 |  | 0.0293 |
| VASP | r2scan+rvv10 (spin) | 500 | Cu6Se4 | 17.065 | 26 | −121.79847 |  | 0.0218 |
| VASP | r2scan+rvv10 (spin) | 600 | Cu6Se4 | 17.065 | 42 | −121.77270 | −0.048 | 0.0100 |
| VASP | r2scan+rvv10 (spin) | 500 | Zn1Se1 | 22.706 | 10 | −24.29481 |  | 0.0000 |
| VASP | r2scan+rvv10 | 600 | Zn1Se1 | 22.578 | 8 | −24.25036 | −0.082 | 0.0000 |
| VASP | r2scan+rvv10 | 600 | Zn1Se1 | 22.578 | 22 | −24.31067 | −0.238 | 0.0000 |
| VASP | r2scan+rvv10 (spin) | 500 | Na8Zn4Cl16 | 25.112 | 5 | −203.49900 |  | 0.0384 |
| VASP | r2scan+rvv10 | 600 | Na8Zn4Cl16 | 24.111 | 4 | −203.59006 | −0.005 | 0.0064 |
| VASP | r2scan+rvv10 | 600 | Na8Zn4Cl16 | 24.111 | 12 | −203.60371 | 0.084 | 0.0069 |
| VASP | r2scan+rvv10 (spin) | 500 | Li1Cl1 | 16.998 | 10 | −14.03082 |  | 0.0000 |
| VASP | r2scan+rvv10 | 600 | Li1Cl1 | 16.451 | 10 | −14.03993 | −0.006 | 0.0000 |
| VASP | r2scan+rvv10 | 600 | Li1Cl1 | 16.451 | 35 | −14.04104 | 0.012 | 0.0000 |
| VASP | r2scan+rvv10 (spin) | 500 | Li2Se1 | 17.959 | 10 | −26.54861 |  | 0.0000 |
| VASP | r2scan+rvv10 | 600 | Li2Se1 | 17.710 | 8 | −26.54874 | −0.004 | 0.0000 |
| VASP | r2scan+rvv10 | 600 | Li2Se1 | 17.710 | 20 | −26.55889 | −0.231 | 0.0000 |
| VASP | r2scan+rvv10 (spin) | 500 | Li30Si8 | 15.609 | 3 | −200.65384 |  | 0.0386 |
| VASP | r2scan+rvv10 | 600 | Li30Si8 | 15.679 | 4 | −200.87439 | 0.052 | 0.0097 |
| VASP | r2scan+rvv10 | 600 | Li30Si8 | 15.679 | 10 | −200.82317 | −0.058 | 0.0156 |
| VASP | r2scan+rvv10 (spin) | 500 | Li2Zn2 | 14.240 | 10 | −25.86136 |  | 0.0000 |
| VASP | r2scan+rvv10 | 600 | Li2Zn2 | 14.127 | 10 | −25.86707 | 0.001 | 0.0000 |
| VASP | r2scan+rvv10 (spin) | 500 | Li2Zn2 | 14.127 | 22 | −25.86771 |  | 0.0000 |
| VASP | r2scan+rvv10 | 500 | Li2Zn2 | 14.127 | 22 | −25.86771 |  | 0.0000 |
| VASP | r2scan+rvv10 | 600 | Li2Zn2 | 14.127 | 73 | −25.89588 | −0.265 | 0.0000 |
| VASP | r2scan+rvv10 (spin) | 500 | Li5Cu2Si2 | 12.982 | 12 | −61.22339 |  | 0.1770 |
| VASP | r2scan+rvv10 | 600 | Li5Cu2Si2 | 13.144 | 13 | −61.16020 | 0.065 | 0.0255 |
| VASP | r2scan+rvv10 | 600 | Li5Cu2Si2 | 13.144 | 54 | −61.21219 | −0.022 | 0.0435 |
| VASP | r2scan+rvv10 (spin) | 500 | Li6Zn2Si2 | 13.982 | 12 | −61.49032 |  | 0.1838 |
| VASP | r2scan+rvv10 | 600 | Li6Zn2Si2 | 13.903 | 18 | −61.54588 | 0.030 | 0.0140 |
| VASP | r2scan+rvv10 | 600 | Li6Zn2Si2 | 13.903 | 68 | −61.64894 | −0.053 | 0.0687 |
